# A comparison of methods: Sn2B2OF8 (part 1 of 2)

The nominal charges in Sn2B2OF8 are Sn +2, B +3, O -2 and F -1.

VASP's OUTCAR for polymorph S1, relaxed in r2SCAN+D3(BJ)
  FREE ENERGIE OF THE ION-ELECTRON SYSTEM (eV)
  ---------------------------------------------------
  free  energy   TOTEN  =      -130.9689874705 eV
  energy  without entropy=     -130.9689874705  energy(sigma->0) =     -130.96898747
 Edisp (eV)   -0.63262
  in kB      -2.89323    -3.60057    -3.50477    -0.24856     0.19405    -0.06581
  external pressure =       -3.33 kB  Pullay stress =        0.00 kB
 VOLUME and BASIS-vectors are now :
 -----------------------------------------------------------------------------
  energy-cutoff  :      600.00
  volume of cell :      171.14
      direct lattice vectors                 reciprocal lattice vectors
     4.700732860 -0.026140131 -0.011269198     0.213096252  0.021834692  0.100964807
    -0.675162447  6.517069502  0.015613149     0.001048211  0.153356507  0.081514424
    -2.345197363 -2.954578751  5.588730420     0.000426762 -0.000384402  0.178907376
  length of vectors
     4.700819048  6.551967872  6.742654816     0.236813552  0.173677628  0.178908298

VASP's OUTCAR for polymorph S1, relaxed in r2SCAN+D4
  FREE ENERGIE OF THE ION-ELECTRON SYSTEM (eV)
  ---------------------------------------------------
  free  energy   TOTEN  =      -131.0100335656 eV
  energy  without entropy=     -131.0100335656  energy(sigma->0) =     -131.01003357
  Edisp (eV):   -0.67288
  in kB      -2.63930    -3.32751    -3.34497    -0.28730     0.20372    -0.06314
  external pressure =       -3.10 kB  Pullay stress =        0.00 kB
 VOLUME and BASIS-vectors are now :
 -----------------------------------------------------------------------------
  energy-cutoff  :      600.00
  volume of cell :      171.37
      direct lattice vectors                 reciprocal lattice vectors
     4.704846250 -0.028455628 -0.011492551     0.212925858  0.021894380  0.100970446
    -0.678980295  6.520990762  0.017821201     0.001125851  0.153245517  0.081466631
    -2.346029443 -2.953215697  5.587666289     0.000434349 -0.000443727  0.178913436
  length of vectors
     4.704946337  6.556268173  6.741465097     0.236668156  0.173557678  0.178914513

VASP's OUTCAR for polymorph F1, relaxed in r2SCAN+D3(BJ)
  FREE ENERGIE OF THE ION-ELECTRON SYSTEM (eV)
  ---------------------------------------------------
  free  energy   TOTEN  =      -261.87944542 eV
  energy  without entropy=     -261.87944542  energy(sigma->0) =     -261.87944542
 Edisp (eV)   -1.21948
  in kB      -2.85820    -2.79156    -2.74604     0.03521     0.03505    -0.03113
  external pressure =       -2.80 kB  Pullay stress =        0.00 kB
 VOLUME and BASIS-vectors are now :
 -----------------------------------------------------------------------------
  energy-cutoff  :      600.00
  volume of cell :      354.59
      direct lattice vectors                 reciprocal lattice vectors
     6.719473800  0.007615118 -0.011925483     0.148797441  0.064037569  0.027517464
    -2.771242606  6.434154255  0.011854717    -0.000070248  0.155280563  0.059574009
    -0.162385036 -3.143927560  8.194503605     0.000216647 -0.000131445  0.121986880
  length of vectors
     6.719488698  7.005588276  8.778413225     0.164312810  0.166316327  0.121987143

VASP's OUTCAR for polymorph F1, relaxed in r2SCAN+D4
  FREE ENERGIE OF THE ION-ELECTRON SYSTEM (eV)
  ---------------------------------------------------
  free  energy   TOTEN  =      -261.96559963 eV
  energy  without entropy=     -261.96559963  energy(sigma->0) =     -261.96559963
  Edisp (eV):   -1.30166
  in kB      -2.91775    -2.87371    -2.83841     0.00050     0.08339    -0.03102
  external pressure =       -2.88 kB  Pullay stress =        0.00 kB
 VOLUME and BASIS-vectors are now :
 -----------------------------------------------------------------------------
  energy-cutoff  :      600.00
  volume of cell :      356.27
      direct lattice vectors                 reciprocal lattice vectors
     6.732523772  0.006176257 -0.015108040     0.148535797  0.063921241  0.027507162
    -2.778019217  6.447234243  0.018907215    -0.000008864  0.154927295  0.059385398
    -0.165886780 -3.142687805  8.198760385     0.000273731 -0.000239490  0.121883397
  length of vectors
     6.732543557  7.020297546  8.782008706     0.164028815  0.165918934  0.121883940

VASP's OUTCAR for polymorph S4, relaxed in r2SCAN+D3(BJ)
  FREE ENERGIE OF THE ION-ELECTRON SYSTEM (eV)
  ---------------------------------------------------
  free  energy   TOTEN  =      -261.92480341 eV
  energy  without entropy=     -261.92480341  energy(sigma->0) =     -261.92480341
 Edisp (eV)   -1.27966
  in kB      -3.89851    -4.38375    -3.78800    -0.00746     0.15164    -0.29371
  external pressure =       -4.02 kB  Pullay stress =        0.00 kB
 VOLUME and BASIS-vectors are now :
 -----------------------------------------------------------------------------
  energy-cutoff  :      600.00
  volume of cell :      338.45
      direct lattice vectors                 reciprocal lattice vectors
     4.629968879 -0.000565920 -0.026027524     0.215875819 -0.077730959 -0.017584746
     2.287147517  6.348939867  0.013117143     0.000004848  0.157510158 -0.002562380
     1.004835357  0.187185537 11.508243808     0.000488228 -0.000355330  0.086857382
  length of vectors
     4.630042070  6.748351892 11.553545259     0.230116697  0.157530999  0.086859481

VASP's OUTCAR for polymorph S4, relaxed in r2SCAN+D4
  FREE ENERGIE OF THE ION-ELECTRON SYSTEM (eV)
  ---------------------------------------------------
  free  energy   TOTEN  =      -262.00456661 eV
  energy  without entropy=     -262.00456661  energy(sigma->0) =     -262.00456661
  Edisp (eV):   -1.35868
  in kB      -3.57831    -4.12157    -3.45905     0.02031     0.09683    -0.31145
  external pressure =       -3.72 kB  Pullay stress =        0.00 kB
 VOLUME and BASIS-vectors are now :
 -----------------------------------------------------------------------------
  energy-cutoff  :      600.00
  volume of cell :      338.73
      direct lattice vectors                 reciprocal lattice vectors
     4.632746994 -0.000056752 -0.027935262     0.215748186 -0.077785081 -0.017498502
     2.289223149  6.346993910  0.011104301    -0.000013354  0.157564152 -0.002534629
     1.000711201  0.185311477 11.514537599     0.000523437 -0.000340664  0.086806727
  length of vectors
     4.632831218  6.747221475 11.559426429     0.230008687  0.157584538  0.086808973

VASP's OUTCAR for polymorph S5, relaxed in r2SCAN+D3(BJ)
  FREE ENERGIE OF THE ION-ELECTRON SYSTEM (eV)
  ---------------------------------------------------
  free  energy   TOTEN  =      -261.92274339 eV
  energy  without entropy=     -261.92274339  energy(sigma->0) =     -261.92274339
 Edisp (eV)   -1.27950
  in kB      -3.40754    -3.37439    -3.16363     0.06024     0.10453     0.13152
  external pressure =       -3.32 kB  Pullay stress =        0.00 kB
 VOLUME and BASIS-vectors are now :
 -----------------------------------------------------------------------------
  energy-cutoff  :      600.00
  volume of cell :      338.50
      direct lattice vectors                 reciprocal lattice vectors
     4.634145741  0.025043168  0.016826037     0.215946733 -0.020770109 -0.012390556
     0.628341675  6.524470030  0.014073584    -0.000801419  0.153362589 -0.007535462
     0.696208529  0.554184493 11.204782687    -0.000323277 -0.000161438  0.089275675
  length of vectors
     4.634243954  6.554671654 11.240061469     0.217296836  0.153549696  0.089276406

VASP's OUTCAR for polymorph S5, relaxed in r2SCAN+D4
  FREE ENERGIE OF THE ION-ELECTRON SYSTEM (eV)
  ---------------------------------------------------
  free  energy   TOTEN  =      -262.00257115 eV
  energy  without entropy=     -262.00257115  energy(sigma->0) =     -262.00257115
  Edisp (eV):   -1.35828
  in kB      -3.33155    -3.39638    -3.16370     0.04324     0.10699     0.11381
  external pressure =       -3.30 kB  Pullay stress =        0.00 kB
 VOLUME and BASIS-vectors are now :
 -----------------------------------------------------------------------------
  energy-cutoff  :      600.00
  volume of cell :      338.86
      direct lattice vectors                 reciprocal lattice vectors
     4.637648308  0.026194060  0.017334677     0.215790421 -0.020802097 -0.012413763
     0.630430175  6.530115195  0.016167661    -0.000837143  0.153236257 -0.007586305
     0.698072247  0.558255937 11.199215319    -0.000332802 -0.000189020  0.089322137
  length of vectors
     4.637754678  6.560496022 11.234828807     0.217145883  0.153426215  0.089322957

VASP's OUTCAR for polymorph S5, relaxed in r2SCAN+rVV10
  FREE ENERGIE OF THE ION-ELECTRON SYSTEM (eV)
  ---------------------------------------------------
  free  energy   TOTEN  =      -254.34742188 eV
  energy  without entropy=     -254.34742188  energy(sigma->0) =     -254.34742188
  in kB      -3.26612    -3.13255    -3.45071    -0.12263     0.02891    -0.06291
  external pressure =       -3.28 kB  Pullay stress =        0.00 kB
 VOLUME and BASIS-vectors are now :
 -----------------------------------------------------------------------------
  energy-cutoff  :      600.00
  volume of cell :      328.64
      direct lattice vectors                 reciprocal lattice vectors
     4.558885018 -0.057956798 -0.032882094     0.218970085 -0.022523216 -0.013234825
     0.665391868  6.491257494 -0.038012042     0.001896734  0.153811306 -0.008132655
     0.729189779  0.576987400 11.082514441     0.000656195  0.000460732  0.090165068
  length of vectors
     4.559371978  6.525382372 11.121454874     0.220522910  0.154037838  0.090168633

VASP's OUTCAR for polymorph S6, relaxed in r2SCAN+D3(BJ)
  FREE ENERGIE OF THE ION-ELECTRON SYSTEM (eV)
  ---------------------------------------------------
  free  energy   TOTEN  =      -130.95650050 eV
  energy  without entropy=     -130.95650050  energy(sigma->0) =     -130.95650050
 Edisp (eV)   -0.64848
  in kB      -2.84731    -2.85678    -2.51619     0.30983    -0.45723    -0.26092
  external pressure =       -2.74 kB  Pullay stress =        0.00 kB
 VOLUME and BASIS-vectors are now :
 -----------------------------------------------------------------------------
  energy-cutoff  :      600.00
  volume of cell :      167.01
      direct lattice vectors                 reciprocal lattice vectors
     4.576236606  0.011328296 -0.011151591     0.218383333 -0.019652341 -0.076116938
     0.587127846  6.523295205  0.000274789    -0.000580168  0.153352442 -0.082299133
     2.219535349  3.008948271  5.591090015     0.000435600 -0.000046734  0.178708228
  length of vectors
     4.576264215  6.549664076  6.726098009     0.232101880  0.174041533  0.178708765

VASP's OUTCAR for polymorph S6, relaxed in r2SCAN+D4
  FREE ENERGIE OF THE ION-ELECTRON SYSTEM (eV)
  ---------------------------------------------------
  free  energy   TOTEN  =      -130.99511077 eV
  energy  without entropy=     -130.99511077  energy(sigma->0) =     -130.99511077
  Edisp (eV):   -0.68553
  in kB      -2.92960    -3.09659    -2.54969     0.37329    -0.63116    -0.31944
  external pressure =       -2.86 kB  Pullay stress =        0.00 kB
 VOLUME and BASIS-vectors are now :
 -----------------------------------------------------------------------------
  energy-cutoff  :      600.00
  volume of cell :      167.45
      direct lattice vectors                 reciprocal lattice vectors
     4.584960050  0.011481803 -0.013098208     0.217936230 -0.019627416 -0.076075192
     0.588436574  6.532649331  0.000297400    -0.000618777  0.153136737 -0.082360929
     2.221488906  3.013546724  5.586509476     0.000511009 -0.000054171  0.178828667
  length of vectors
     4.584993136  6.559097877  6.724995535     0.231665429  0.173880895  0.178829406

VASP's OUTCAR for polymorph S6, relaxed in r2SCAN+rVV10
  FREE ENERGIE OF THE ION-ELECTRON SYSTEM (eV)
  ---------------------------------------------------
  free  energy   TOTEN  =      -127.1735222685 eV
  energy  without entropy=     -127.1735222685  energy(sigma->0) =     -127.17352227
  in kB       -4.0993032     -4.3882159     -4.1945874     -0.0690057      0.0550167     -0.0037700
  external PRESSURE =      -4.2273688 kB  Pullay stress =       0.0000000 kB
 VOLUME and BASIS-vectors are now :
 -----------------------------------------------------------------------------
  energy-cutoff  :      600.00
  volume of cell :      163.56
      direct lattice vectors                 reciprocal lattice vectors
     4.525386052 -0.044722346  0.032679957     0.221314089 -0.021036393 -0.075657658
     0.628556516  6.496074139  0.032441441     0.002116500  0.154144538 -0.082138303
     2.190115015  2.947101290  5.587100363    -0.001306795 -0.000771993  0.179903189
  length of vectors
     4.525725023  6.526493312  6.685633871     0.234832998  0.174676040  0.179909592

VASP's OUTCAR for polymorph S2, relaxed in r2SCAN+D3(BJ)
  FREE ENERGIE OF THE ION-ELECTRON SYSTEM (eV)
  ---------------------------------------------------
  free  energy   TOTEN  =      -261.89220462 eV
  energy  without entropy=     -261.89220462  energy(sigma->0) =     -261.89220462
 Edisp (eV)   -1.22743
  in kB      -3.79743    -4.27003    -3.89851     0.02554     0.04058     0.01643
  external pressure =       -3.99 kB  Pullay stress =        0.00 kB
 VOLUME and BASIS-vectors are now :
 -----------------------------------------------------------------------------
  energy-cutoff  :      600.00
  volume of cell :      352.90
      direct lattice vectors                 reciprocal lattice vectors
     4.756001743  0.018161072  0.007327536     0.210358996 -0.021772169 -0.009872896
     0.668243454  6.446312257  0.022366383    -0.000576608  0.155223532 -0.010464000
     0.621221954  0.778813233 11.518724621    -0.000132698 -0.000287554  0.086841766
  length of vectors
     4.756042062  6.480894328 11.561724943     0.211713033  0.155576903  0.086842343

VASP's OUTCAR for polymorph S2, relaxed in r2SCAN+D4
  FREE ENERGIE OF THE ION-ELECTRON SYSTEM (eV)
  ---------------------------------------------------
  free  energy   TOTEN  =      -261.97954975 eV
  energy  without entropy=     -261.97954975  energy(sigma->0) =     -261.97954975
  Edisp (eV):   -1.30878
  in kB      -3.82382    -4.05351    -3.79797     0.06684     0.00643     0.09358
  external pressure =       -3.89 kB  Pullay stress =        0.00 kB
 VOLUME and BASIS-vectors are now :
 -----------------------------------------------------------------------------
  energy-cutoff  :      600.00
  volume of cell :      353.49
      direct lattice vectors                 reciprocal lattice vectors
     4.761607793  0.020991153  0.008585848     0.210127488 -0.021888113 -0.009926574
     0.672880499  6.449395352  0.022726652    -0.000665134  0.155159574 -0.010467105
     0.625439681  0.779817867 11.519919187    -0.000155297 -0.000289788  0.086834212
  length of vectors
     4.761661803  6.484441770 11.563210142     0.211497488  0.155513653  0.086834835

VASP's OUTCAR for polymorph S2, relaxed in r2SCAN+rVV10
  FREE ENERGIE OF THE ION-ELECTRON SYSTEM (eV)
  ---------------------------------------------------
  free  energy   TOTEN  =      -254.27172919 eV
  energy  without entropy=     -254.27172919  energy(sigma->0) =     -254.27172919
  in kB      -3.61898    -3.33976    -3.81552     0.23807     0.01320     0.22806
  external pressure =       -3.59 kB  Pullay stress =        0.00 kB
 VOLUME and BASIS-vectors are now :
 -----------------------------------------------------------------------------
  energy-cutoff  :      600.00
  volume of cell :      343.44
      direct lattice vectors                 reciprocal lattice vectors
     4.685166803 -0.057970481 -0.006807252     0.213130942 -0.023789842 -0.009824618
     0.713134443  6.413057873 -0.058487765     0.001908842  0.155615288 -0.011436435
     0.618517269  0.830686951 11.406373258     0.000136983  0.000783741  0.087605780
  length of vectors
     4.685530374  6.452851528 11.453294518     0.214679477  0.156046639  0.087609393

VASP's OUTCAR for polymorph S23, relaxed in r2SCAN+D3(BJ)
  FREE ENERGIE OF THE ION-ELECTRON SYSTEM (eV)
  ---------------------------------------------------
  free  energy   TOTEN  =      -261.78381242 eV
  energy  without entropy=     -261.78381242  energy(sigma->0) =     -261.78381242
 Edisp (eV)   -1.20374
  in kB      -3.72879    -3.39111    -3.68899     0.00000     0.00000     0.09728
  external pressure =       -3.60 kB  Pullay stress =        0.00 kB
 VOLUME and BASIS-vectors are now :
 -----------------------------------------------------------------------------
  energy-cutoff  :      600.00
  volume of cell :      358.18
      direct lattice vectors                 reciprocal lattice vectors
    -6.769415394  0.000000000  0.081909903    -0.148141336  0.000000000 -0.034553118
     1.652252106 -0.000000000 -7.083784349    -0.001712960  0.000000000 -0.141567020
    -0.000000000 -7.490600184  0.000000000     0.000000000 -0.133500651  0.000000000
  length of vectors
     6.769910930  7.273921757  7.490600184     0.152117630  0.141577383  0.133500651

VASP's OUTCAR for polymorph S23, relaxed in r2SCAN+D4
  FREE ENERGIE OF THE ION-ELECTRON SYSTEM (eV)
  ---------------------------------------------------
  free  energy   TOTEN  =      -261.86473025 eV
  energy  without entropy=     -261.86473025  energy(sigma->0) =     -261.86473025
  Edisp (eV):   -1.28588
  in kB      -3.46571    -2.96919    -3.66324     0.00000     0.00000     0.18409
  external pressure =       -3.37 kB  Pullay stress =        0.00 kB
 VOLUME and BASIS-vectors are now :
 -----------------------------------------------------------------------------
  energy-cutoff  :      600.00
  volume of cell :      357.90
      direct lattice vectors                 reciprocal lattice vectors
    -6.770569130  0.000000000  0.074013449    -0.148074408  0.000000000 -0.034426375
     1.644459482 -0.000000000 -7.073134086    -0.001549454  0.000000000 -0.141740281
    -0.000000000 -7.492606156  0.000000000     0.000000000 -0.133464909  0.000000000
  length of vectors
     6.770973662  7.261781654  7.492606156     0.152023701  0.141748750  0.133464909

VASP's OUTCAR for polymorph S23, relaxed in r2SCAN+rVV10
  FREE ENERGIE OF THE ION-ELECTRON SYSTEM (eV)
  ---------------------------------------------------
  free  energy   TOTEN  =      -254.15592542 eV
  energy  without entropy=     -254.15592542  energy(sigma->0) =     -254.15592542
  in kB      -3.61652    -3.67933    -3.58490     0.00000     0.00000     0.04651
  external pressure =       -3.63 kB  Pullay stress =        0.00 kB
 VOLUME and BASIS-vectors are now :
 -----------------------------------------------------------------------------
  energy-cutoff  :      600.00
  volume of cell :      345.77
      direct lattice vectors                 reciprocal lattice vectors
    -6.750769309 -0.000000000 -0.169539812    -0.147193853  0.000000000 -0.037326049
     1.737376221  0.000000000 -6.851276934     0.003642419  0.000000000 -0.145034533
    -0.000000000 -7.428486766 -0.000000000     0.000000000 -0.134616919  0.000000000
  length of vectors
     6.752897897  7.068130712  7.428486766     0.151852772  0.145080264  0.134616919

VASP's OUTCAR for polymorph S9, relaxed in r2SCAN+D3(BJ)
  FREE ENERGIE OF THE ION-ELECTRON SYSTEM (eV)
  ---------------------------------------------------
  free  energy   TOTEN  =      -523.69545187 eV
  energy  without entropy=     -523.69545187  energy(sigma->0) =     -523.69545187
 Edisp (eV)   -2.46736
  in kB      -3.47163    -4.15775    -3.62135    -0.21317     0.06928    -0.15777
  external pressure =       -3.75 kB  Pullay stress =        0.00 kB
 VOLUME and BASIS-vectors are now :
 -----------------------------------------------------------------------------
  energy-cutoff  :      600.00
  volume of cell :      701.93
      direct lattice vectors                 reciprocal lattice vectors
     4.731605325 -0.033797320 -0.015988414     0.210912766 -0.049815277 -0.022541976
     1.566147380  6.644116871 -0.029192015     0.001085650  0.150269170  0.003638410
     2.250474822 -0.555831710 22.284771757     0.000152743  0.000161105  0.044862286
  length of vectors
     4.731753041  6.826269757 22.405013681     0.217885055  0.150317131  0.044862835

VASP's OUTCAR for polymorph S9, relaxed in r2SCAN+D4
  FREE ENERGIE OF THE ION-ELECTRON SYSTEM (eV)
  ---------------------------------------------------
  free  energy   TOTEN  =      -523.86103224 eV
  energy  without entropy=     -523.86103224  energy(sigma->0) =     -523.86103224
  Edisp (eV):   -2.62781
  in kB      -3.26768    -4.14961    -3.48304    -0.23856     0.09914    -0.24676
  external pressure =       -3.63 kB  Pullay stress =        0.00 kB
 VOLUME and BASIS-vectors are now :
 -----------------------------------------------------------------------------
  energy-cutoff  :      600.00
  volume of cell :      704.15
      direct lattice vectors                 reciprocal lattice vectors
     4.741172184 -0.037395725 -0.018302682     0.210440740 -0.049592971 -0.022382069
     1.564305730  6.648509130 -0.023486046     0.001197694  0.150140186  0.003489665
     2.244402950 -0.535982430 22.289931515     0.000174059  0.000117475  0.044848604
  length of vectors
     4.741354986  6.830100853 22.409053276     0.217360817  0.150185511  0.044849095

VASP's OUTCAR for polymorph S9, relaxed in r2SCAN+rVV10
  FREE ENERGIE OF THE ION-ELECTRON SYSTEM (eV)
  ---------------------------------------------------
  free  energy   TOTEN  =      -508.48019262 eV
  energy  without entropy=     -508.48019262  energy(sigma->0) =     -508.48019262
  in kB      -3.59636    -3.32225    -3.91320    -0.13561     0.08199     0.05561
  external pressure =       -3.61 kB  Pullay stress =        0.00 kB
 VOLUME and BASIS-vectors are now :
 -----------------------------------------------------------------------------
  energy-cutoff  :      600.00
  volume of cell :      676.01
      direct lattice vectors                 reciprocal lattice vectors
     4.627639273 -0.071411793 -0.025896270     0.216965746  0.048611559  0.021924716
    -1.477316708  6.589880125  0.008336394     0.002367115  0.152274582  0.003087480
    -2.155460047 -0.417761845 22.256573756     0.000251560 -0.000000475  0.044954899
  length of vectors
     4.628262687  6.753447580 22.364606152     0.223423168  0.152324273  0.044955603

VASP's OUTCAR for polymorph S11, relaxed in r2SCAN+D3(BJ)
  FREE ENERGIE OF THE ION-ELECTRON SYSTEM (eV)
  ---------------------------------------------------
  free  energy   TOTEN  =      -523.67404420 eV
  energy  without entropy=     -523.67404420  energy(sigma->0) =     -523.67404420
 Edisp (eV)   -2.49793
  in kB      -3.62774    -4.18527    -3.58338    -0.13512     0.07084     0.01899
  external pressure =       -3.80 kB  Pullay stress =        0.00 kB
 VOLUME and BASIS-vectors are now :
 -----------------------------------------------------------------------------
  energy-cutoff  :      600.00
  volume of cell :      693.47
      direct lattice vectors                 reciprocal lattice vectors
     4.679417201 -0.033470899 -0.008776042     0.213298731 -0.050366442 -0.022839620
     1.562390583  6.626539262 -0.021860200     0.001084647  0.150664863  0.003717855
     2.256473917 -0.567113245 22.323773530     0.000084915  0.000127736  0.044789956
  length of vectors
     4.679545134  6.808271792 22.444691056     0.220351481  0.150714631  0.044790219

VASP's OUTCAR for polymorph S11, relaxed in r2SCAN+D4
  FREE ENERGIE OF THE ION-ELECTRON SYSTEM (eV)
  ---------------------------------------------------
  free  energy   TOTEN  =      -523.83734751 eV
  energy  without entropy=     -523.83734751  energy(sigma->0) =     -523.83734751
  Edisp (eV):   -2.65983
  in kB      -2.59695    -3.07132    -2.80237    -0.11749     0.02523    -0.07407
  external pressure =       -2.82 kB  Pullay stress =        0.00 kB
 VOLUME and BASIS-vectors are now :
 -----------------------------------------------------------------------------
  energy-cutoff  :      600.00
  volume of cell :      694.08
      direct lattice vectors                 reciprocal lattice vectors
     4.685042859 -0.037177887 -0.007081515     0.213012439 -0.050185543 -0.022848251
     1.559028621  6.622868569 -0.012244477     0.001201302  0.150715678  0.003510824
     2.267836297 -0.538118401 22.324821039     0.000068227  0.000066744  0.044787870
  length of vectors
     4.685195720  6.803903898 22.446164200     0.220033930  0.150761349  0.044787972

VASP's OUTCAR for polymorph S11, relaxed in r2SCAN+rVV10
  FREE ENERGIE OF THE ION-ELECTRON SYSTEM (eV)
  ---------------------------------------------------
  free  energy   TOTEN  =      -508.47417610 eV
  energy  without entropy=     -508.47417610  energy(sigma->0) =     -508.47417610
  in kB      -5.01334    -4.53614    -4.81786     0.07093    -0.08422    -0.01878
  external pressure =       -4.79 kB  Pullay stress =        0.00 kB
 VOLUME and BASIS-vectors are now :
 -----------------------------------------------------------------------------
  energy-cutoff  :      600.00
  volume of cell :      672.86
      direct lattice vectors                 reciprocal lattice vectors
     4.596027057  0.076369534  0.015599292     0.218465639 -0.048776969 -0.022367225
     1.472403902  6.594671235  0.000070747    -0.002539850  0.152204625  0.003168329
     2.186699478 -0.427510055 22.290263253    -0.000152880  0.000033652  0.044878281
  length of vectors
     4.596687977  6.757045357 22.401344945     0.224959376  0.152258783  0.044878554

VASP's OUTCAR for polymorph S76, relaxed in r2SCAN+D3(BJ)
  FREE ENERGIE OF THE ION-ELECTRON SYSTEM (eV)
  ---------------------------------------------------
  free  energy   TOTEN  =      -392.49637274 eV
  energy  without entropy=     -392.49637274  energy(sigma->0) =     -392.49637274
 Edisp (eV)   -1.80956
  in kB      -4.36742    -3.17210    -3.09875    -0.01531     0.10458     0.05444
  external pressure =       -3.55 kB  Pullay stress =        0.00 kB
 VOLUME and BASIS-vectors are now :
 -----------------------------------------------------------------------------
  energy-cutoff  :      600.00
  volume of cell :      538.50
      direct lattice vectors                 reciprocal lattice vectors
     4.833888850 -0.066085296 -0.031625774     0.207261622  0.021130498  0.015279640
    -1.133031965 11.055012492  0.080900356     0.001541651  0.090270720  0.047006055
    -0.207885766 -5.233722858 10.057691835     0.000639321 -0.000659661  0.099096337
  length of vectors
     4.834444008 11.113217693 11.339851697     0.208895537  0.101787763  0.099100595

VASP's OUTCAR for polymorph S76, relaxed in r2SCAN+D4
  FREE ENERGIE OF THE ION-ELECTRON SYSTEM (eV)
  ---------------------------------------------------
  free  energy   TOTEN  =      -392.63108719 eV
  energy  without entropy=     -392.63108719  energy(sigma->0) =     -392.63108719
  Edisp (eV):   -1.95204
  in kB      -3.74706    -2.95827    -3.07272    -0.11443     0.12414     0.08400
  external pressure =       -3.26 kB  Pullay stress =        0.00 kB
 VOLUME and BASIS-vectors are now :
 -----------------------------------------------------------------------------
  energy-cutoff  :      600.00
  volume of cell :      537.82
      direct lattice vectors                 reciprocal lattice vectors
     4.830776571 -0.058365893 -0.029236952     0.207350177  0.020819295  0.015297099
    -1.114516573 11.072671760  0.037261367     0.001378258  0.090291396  0.047478279
    -0.211217555 -5.283258231 10.053520931     0.000597893 -0.000274102  0.099336157
  length of vectors
     4.831217616 11.128683458 11.359168697     0.208953440  0.102022658  0.099338335

VASP's OUTCAR for polymorph S76, relaxed in r2SCAN+rVV10
  FREE ENERGIE OF THE ION-ELECTRON SYSTEM (eV)
  ---------------------------------------------------
  free  energy   TOTEN  =      -381.03188105 eV
  energy  without entropy=     -381.03188105  energy(sigma->0) =     -381.03188105
  in kB      -3.22269    -3.25048    -3.55526    -0.03704     0.18172     0.04295
  external pressure =       -3.34 kB  Pullay stress =        0.00 kB
 VOLUME and BASIS-vectors are now :
 -----------------------------------------------------------------------------
  energy-cutoff  :      600.00
  volume of cell :      519.00
      direct lattice vectors                 reciprocal lattice vectors
     4.705818518 -0.026023830  0.174028203     0.211377222  0.002512584  0.030814212
    -0.148706964 11.381564273  0.092039732    -0.001229869  0.087470605  0.046336503
    -1.338443995 -5.102958493  9.597460536    -0.003821053 -0.000884404  0.103191116
  length of vectors
     4.709107238 11.382907817 10.951843062     0.213626213  0.098993387  0.103265623
